# A search under pressure: Ta5Sb4As5Se8N18

DFT here is VASP in r²SCAN+rVV10.

S2 at 5 GPa, as DFT relaxed it:
P1; a 3.480, b 11.454, c 18.471, α 86.4, β 87.6, γ 81.3
Ta 0.640 0.975 0.210
Ta 0.306 0.659 0.191
Ta 0.879 0.468 0.277
Ta 0.477 0.327 0.157
Ta 0.028 0.173 0.272
Sb 0.715 0.006 0.791
Sb 0.910 0.641 0.962
Sb 0.495 0.623 0.746
Sb 0.135 0.037 0.093
As 0.458 0.272 0.371
As 0.207 0.937 0.971
As 0.649 0.073 0.925
As 0.051 0.425 0.908
As 0.576 0.417 0.819
Se 0.346 0.489 0.385
Se 0.136 0.169 0.771
Se 0.427 0.533 0.068
Se 0.581 0.036 0.344
Se 0.752 0.799 0.114
Se 0.031 0.258 0.055
Se 0.195 0.834 0.274
Se 0.380 0.744 0.857
N 0.312 0.865 0.662
N 0.771 0.725 0.413
N 0.846 0.399 0.522
N 0.963 0.330 0.210
N 0.381 0.363 0.658
N 0.446 0.869 0.607
N 0.805 0.635 0.243
N 0.491 0.149 0.599
N 0.386 0.479 0.220
N 0.726 0.087 0.624
N 0.967 0.972 0.493
N 0.011 0.666 0.577
N 0.246 0.618 0.544
N 0.136 0.045 0.488
N 0.122 0.431 0.656
N 0.895 0.304 0.514
N 0.551 0.784 0.443
N 0.550 0.160 0.203
Ta has 5 to 7 Se/N at 1.97–2.78 Å; Sb has 1 to 4 Se at 2.53–2.88 Å; As has 0 to 3 Se at 2.49–3.75 Å; N–N contacts of 1.10 Å; As–As contacts of 2.40–2.45 Å.

VASP's OSZICAR for S2 at 5 GPa, and the stress from its OUTCAR, to which the script adds a correction for the finite basis (the Pulay stress):
       N       E                     dE             d eps       ncg     rms          rms(c)
DAV:   1    -0.714713375923E+03   -0.71471E+03   -0.13363E+01 23625   0.175E+01    0.805E+01
DAV:   2    -0.714114270667E+03    0.59911E+00   -0.35780E+00 25890   0.996E+00    0.507E+01
DAV:   3    -0.714424177249E+03   -0.30991E+00   -0.17465E+00 26205   0.962E+00    0.536E+00
DAV:   4    -0.714077150453E+03    0.34703E+00   -0.20413E+00 26310   0.712E+00    0.128E+00
DAV:   5    -0.714087335738E+03   -0.10185E-01   -0.14464E-01 25215   0.157E+00    0.281E+00
DAV:   6    -0.714084742764E+03    0.25930E-02   -0.20594E-02 27990   0.695E-01    0.198E+00
DAV:   7    -0.714081545304E+03    0.31975E-02   -0.47143E-03 26790   0.495E-01    0.333E-01
DAV:   8    -0.714080669000E+03    0.87630E-03   -0.57204E-03 27660   0.411E-01    0.134E-01
DAV:   9    -0.714080810254E+03   -0.14125E-03   -0.19668E-03 20700   0.188E-01    0.973E-02
DAV:  10    -0.714080815866E+03   -0.56120E-05   -0.19563E-04 24195   0.813E-02    0.147E-01
DAV:  11    -0.714080810887E+03    0.49788E-05   -0.22535E-05 13770   0.726E-02
   1 F= -.71408081E+03 E0= -.71407264E+03  d E =-.163322E-01
  in kB      48.53376    48.45542    48.28920    -0.06645     0.15210     0.01007
  external pressure =       48.43 kB  Pullay stress =        0.00 kB

S1 at 5 GPa, as DFT relaxed it:
P1; a 3.485, b 11.371, c 18.867, α 82.5, β 88.7, γ 81.3
Ta 0.736 0.955 0.200
Ta 0.396 0.641 0.181
Ta 0.982 0.444 0.271
Ta 0.563 0.312 0.156
Ta 0.136 0.139 0.266
Sb 0.754 0.033 0.803
Sb 0.579 0.226 0.381
Sb 0.909 0.638 0.960
Sb 0.022 0.416 0.901
As 0.266 0.951 0.980
As 0.702 0.094 0.934
As 0.410 0.666 0.754
As 0.214 0.028 0.095
As 0.981 0.517 0.768
Se 0.458 0.466 0.375
Se 0.175 0.196 0.770
Se 0.460 0.518 0.066
Se 0.702 0.989 0.337
Se 0.831 0.790 0.105
Se 0.110 0.242 0.059
Se 0.303 0.805 0.263
Se 0.363 0.757 0.863
N 0.465 0.919 0.672
N 0.805 0.711 0.410
N 0.075 0.468 0.519
N 0.059 0.307 0.210
N 0.572 0.335 0.649
N 0.664 0.918 0.626
N 0.903 0.613 0.232
N 0.048 0.135 0.602
N 0.483 0.457 0.216
N 0.248 0.178 0.565
N 0.092 0.906 0.486
N 0.931 0.648 0.602
N 0.134 0.713 0.593
N 0.278 0.975 0.489
N 0.515 0.432 0.649
N 0.896 0.398 0.514
N 0.614 0.693 0.456
N 0.644 0.137 0.200
Ta has 5 to 7 Se/N at 1.95–2.73 Å; Sb has 2 or 4 Se at 2.54–3.89 Å; As has 0 or 1 Se at 2.40–2.42 Å; N–N contacts of 1.10 Å; As–As contacts of 2.41–2.45 Å.

VASP's OSZICAR for S1 at 5 GPa, and the stress from its OUTCAR, to which the script adds a correction for the finite basis (the Pulay stress):
       N       E                     dE             d eps       ncg     rms          rms(c)
DAV:   1    -0.716997359182E+03   -0.71700E+03   -0.20433E+01 25500   0.355E+01    0.695E+01
DAV:   2    -0.714703849254E+03    0.22935E+01   -0.16847E+01 26910   0.196E+01    0.538E+01
DAV:   3    -0.719510543279E+03   -0.48067E+01   -0.23385E+01 25320   0.336E+01    0.110E+01
DAV:   4    -0.714450997545E+03    0.50595E+01   -0.40102E+01 27480   0.184E+01    0.310E+00
DAV:   5    -0.714168801944E+03    0.28220E+00   -0.28174E+00 24885   0.628E+00    0.396E+00
DAV:   6    -0.714210748375E+03   -0.41946E-01   -0.43261E-01 25020   0.205E+00    0.621E+00
DAV:   7    -0.714211383233E+03   -0.63486E-03   -0.37271E-02 25980   0.976E-01    0.582E+00
DAV:   8    -0.714207504685E+03    0.38785E-02   -0.30114E-03 27810   0.316E-01    0.406E+00
DAV:   9    -0.714171226864E+03    0.36278E-01   -0.56304E-02 24540   0.153E+00    0.355E+00
DAV:  10    -0.714173531117E+03   -0.23043E-02   -0.24880E-02 25440   0.459E-01    0.265E+00
DAV:  11    -0.714173014521E+03    0.51660E-03   -0.14593E-03 26100   0.201E-01    0.246E+00
DAV:  12    -0.714172569342E+03    0.44518E-03   -0.47296E-04 26445   0.855E-02    0.213E+00
DAV:  13    -0.714171565611E+03    0.10037E-02   -0.77587E-04 25500   0.205E-01    0.122E+00
DAV:  14    -0.714171224126E+03    0.34149E-03   -0.22463E-03 27330   0.227E-01    0.456E-01
DAV:  15    -0.714171291599E+03   -0.67473E-04   -0.63050E-04 20955   0.811E-02    0.337E-01
DAV:  16    -0.714171271027E+03    0.20571E-04   -0.99503E-05 21630   0.563E-02    0.148E-01
DAV:  17    -0.714171271769E+03   -0.74146E-06   -0.44734E-05 15915   0.611E-02
   1 F= -.71417127E+03 E0= -.71416265E+03  d E =-.172419E-01
  in kB      47.98853    48.16807    48.22092     0.01470    -0.04300    -0.00610
  external pressure =       48.13 kB  Pullay stress =        0.00 kB

S21 at 5 GPa, as DFT relaxed it:
P1; a 3.495, b 12.024, c 17.926, α 104.7, β 93.7, γ 98.2
Ta 0.210 0.994 0.792
Ta 0.553 0.649 0.838
Ta 0.918 0.455 0.727
Ta 0.397 0.339 0.843
Ta 0.760 0.147 0.722
Sb 0.384 0.085 0.204
Sb 0.250 0.199 0.601
Sb 0.180 0.714 0.060
Sb 0.571 0.450 0.258
As 0.789 0.011 0.018
As 0.375 0.149 0.076
As 0.092 0.577 0.168
As 0.505 0.439 0.107
As 0.785 0.074 0.900
Se 0.367 0.429 0.612
Se 0.989 0.277 0.257
Se 0.551 0.540 0.949
Se 0.149 0.981 0.647
Se 0.157 0.792 0.933
Se 0.903 0.286 0.945
Se 0.626 0.832 0.777
Se 0.786 0.865 0.141
N 0.534 0.795 0.293
N 0.000 0.671 0.614
N 0.429 0.528 0.473
N 0.870 0.324 0.782
N 0.755 0.288 0.468
N 0.353 0.863 0.311
N 0.020 0.623 0.779
N 0.929 0.074 0.358
N 0.445 0.471 0.785
N 0.168 0.079 0.402
N 0.420 0.904 0.487
N 0.806 0.715 0.436
N 0.974 0.689 0.386
N 0.683 0.965 0.484
N 0.606 0.299 0.415
N 0.187 0.498 0.426
N 0.209 0.717 0.585
N 0.294 0.165 0.793
Ta has 4 to 7 Se/N at 1.97–2.73 Å; Sb has 2 to 5 Se at 2.63–3.16 Å; As has 0 to 3 Se at 2.44–3.17 Å; N–N contacts of 1.10 Å; As–As contacts of 2.41–2.45 Å.

VASP's OSZICAR for S21 at 5 GPa, and the stress from its OUTCAR, to which the script adds a correction for the finite basis (the Pulay stress):
       N       E                     dE             d eps       ncg     rms          rms(c)
DAV:   1    -0.713841149656E+03   -0.71384E+03   -0.11689E+01 26235   0.176E+01    0.822E+01
DAV:   2    -0.713763890391E+03    0.77259E-01   -0.99351E-01 26625   0.749E+00    0.545E+01
DAV:   3    -0.713874204020E+03   -0.11031E+00   -0.71229E-01 24315   0.648E+00    0.678E+00
DAV:   4    -0.713757584855E+03    0.11662E+00   -0.43530E-01 26355   0.469E+00    0.784E-01
DAV:   5    -0.713761237513E+03   -0.36527E-02   -0.43184E-02 25230   0.107E+00    0.913E-01
DAV:   6    -0.713760863270E+03    0.37424E-03   -0.12262E-02 26700   0.660E-01    0.242E-01
DAV:   7    -0.713760845964E+03    0.17306E-04   -0.23952E-03 24300   0.380E-01    0.191E-01
DAV:   8    -0.713760865046E+03   -0.19081E-04   -0.71023E-04 26280   0.136E-01    0.500E-02
DAV:   9    -0.713760868528E+03   -0.34826E-05   -0.10371E-04 20325   0.608E-02
   1 F= -.71376087E+03 E0= -.71375305E+03  d E =-.156470E-01
  in kB      48.56649    48.51790    48.68816     0.06900     0.08876    -0.01164
  external pressure =       48.59 kB  Pullay stress =        0.00 kB

As2Se3 at 5 GPa, as DFT relaxed it:
C2/m; a 12.907, b 3.679, c 9.042, α 90.0, β 96.2, γ 90.0
As 4i 0.888 0.500 0.053
As 4i 0.802 0.000 0.362
Se 4i 0.974 0.000 0.214
Se 4i 0.722 0.500 0.159
Se 4i 0.622 0.000 0.460
As has 5 or 6 Se at 2.44–2.91 Å.

VASP's OSZICAR for As2Se3 at 5 GPa, and the stress from its OUTCAR, to which the script adds a correction for the finite basis (the Pulay stress):
       N       E                     dE             d eps       ncg     rms          rms(c)
DAV:   1    -0.143074581192E+03   -0.14307E+03   -0.24789E+00  5740   0.106E+01    0.989E-01
DAV:   2    -0.143070102799E+03    0.44784E-02   -0.63839E-02  6414   0.183E+00    0.542E-01
DAV:   3    -0.143068642858E+03    0.14599E-02   -0.16313E-02  6027   0.790E-01    0.166E-01
DAV:   4    -0.143068800526E+03   -0.15767E-03   -0.22233E-03  7201   0.356E-01    0.697E-02
DAV:   5    -0.143068833004E+03   -0.32478E-04   -0.36013E-04  6119   0.929E-02    0.243E-02
DAV:   6    -0.143068811712E+03    0.21291E-04   -0.33199E-05  7660   0.640E-02    0.100E-02
DAV:   7    -0.143068800179E+03    0.11533E-04   -0.47831E-06  3780   0.215E-02    0.182E-03
DAV:   8    -0.143068799932E+03    0.24658E-06   -0.15637E-06  3360   0.128E-02
   1 F= -.14306880E+03 E0= -.14306880E+03  d E =-.275578E-13
  in kB      47.22192    51.82880    49.64965    -0.00000    -0.00000     2.44651
  external pressure =       49.57 kB  Pullay stress =        0.00 kB

As at 5 GPa, as DFT relaxed it:
R-3m; a 3.733, b 3.733, c 9.853, α 90.0, β 90.0, γ 120.0
As 6c 0.000 0.000 0.769
As has 6 neighbours at 2.50–2.95 Å.

VASP's OSZICAR for As at 5 GPa, and the stress from its OUTCAR, to which the script adds a correction for the finite basis (the Pulay stress):
       N       E                     dE             d eps       ncg     rms          rms(c)
DAV:   1    -0.285669060255E+02   -0.28567E+02   -0.84955E-01 43676   0.870E+00    0.659E-01
DAV:   2    -0.285643330669E+02    0.25730E-02   -0.13955E-02 49480   0.158E+00    0.377E-01
DAV:   3    -0.285634073890E+02    0.92568E-03   -0.35983E-03 57044   0.937E-01    0.472E-02
DAV:   4    -0.285633644565E+02    0.42933E-04   -0.26951E-04 50068   0.234E-01    0.290E-02
DAV:   5    -0.285633415474E+02    0.22909E-04   -0.44735E-05 52968   0.138E-01    0.545E-03
DAV:   6    -0.285633404184E+02    0.11290E-05   -0.34020E-06 44456   0.225E-02    0.209E-03
DAV:   7    -0.285633393322E+02    0.10862E-05   -0.13086E-07 26248   0.553E-03    0.290E-04
DAV:   8    -0.285633394252E+02   -0.93011E-07   -0.38620E-08 22672   0.212E-03
   1 F= -.28563339E+02 E0= -.28562942E+02  d E =-.795000E-03
  in kB      47.74425    47.74425    50.85134    -0.00000     0.00000     0.00000
  external pressure =       48.78 kB  Pullay stress =        0.00 kB

Sb2Se3 at 5 GPa, as DFT relaxed it:
Pnma; a 11.260, b 3.916, c 11.142, α 90.0, β 90.0, γ 90.0
Sb 4c 0.656 0.750 0.541
Sb 4c 0.513 0.250 0.830
Se 4c 0.442 0.750 0.632
Se 4c 0.719 0.250 0.703
Se 4c 0.129 0.750 0.556
Sb has 5 or 6 Se at 2.61–3.05 Å.

VASP's OSZICAR for Sb2Se3 at 5 GPa, and the stress from its OUTCAR, to which the script adds a correction for the finite basis (the Pulay stress):
       N       E                     dE             d eps       ncg     rms          rms(c)
DAV:   1    -0.377452629767E+03   -0.37745E+03   -0.50842E+00  6608   0.165E+01    0.131E+00
DAV:   2    -0.377488562285E+03   -0.35933E-01   -0.35198E-01  7160   0.844E+00    0.116E+00
DAV:   3    -0.377502023623E+03   -0.13461E-01   -0.54481E-02  7488   0.215E+00    0.651E-01
DAV:   4    -0.377506199277E+03   -0.41757E-02   -0.73314E-03  7336   0.108E+00    0.172E-01
DAV:   5    -0.377506353983E+03   -0.15471E-03   -0.14824E-03  7384   0.398E-01    0.398E-02
DAV:   6    -0.377506327637E+03    0.26346E-04   -0.12723E-04  4744   0.130E-01    0.188E-02
DAV:   7    -0.377506312811E+03    0.14826E-04   -0.55455E-05  4584   0.650E-02    0.483E-03
DAV:   8    -0.377506306996E+03    0.58145E-05   -0.55391E-06  3208   0.665E-02
   1 F= -.37750631E+03 E0= -.37750631E+03  d E =-.188475E-30
  in kB      48.73070    49.13084    49.50534     0.00000    -0.00000     0.00000
  external pressure =       49.12 kB  Pullay stress =        0.00 kB

Ta2N3 at 5 GPa, as DFT relaxed it:
Pnma; a 8.147, b 2.966, c 8.080, α 90.0, β 90.0, γ 90.0
Ta 4c 0.021 0.750 0.687
Ta 4c 0.194 0.750 0.005
N 4c 0.454 0.750 0.375
N 4c 0.121 0.750 0.451
N 4c 0.280 0.750 0.701
Ta has 7 or 8 N at 2.08–2.55 Å.

VASP's OSZICAR for Ta2N3 at 5 GPa, and the stress from its OUTCAR, to which the script adds a correction for the finite basis (the Pulay stress):
       N       E                     dE             d eps       ncg     rms          rms(c)
DAV:   1    -0.539943509677E+03   -0.53994E+03   -0.89825E+00 14710   0.179E+01    0.103E+02
DAV:   2    -0.539937344608E+03    0.61651E-02   -0.28878E-01 18440   0.301E+00    0.655E+01
DAV:   3    -0.539935754863E+03    0.15897E-02   -0.62969E-02 14215   0.137E+00    0.118E+00
DAV:   4    -0.539934662404E+03    0.10925E-02   -0.27393E-03 18568   0.335E-01    0.694E-01
DAV:   5    -0.539934302060E+03    0.36034E-03   -0.18351E-03 15658   0.189E-01    0.980E-02
DAV:   6    -0.539934277875E+03    0.24186E-04   -0.23844E-04 18784   0.969E-02    0.355E-02
DAV:   7    -0.539934277362E+03    0.51314E-06   -0.17937E-05 12130   0.269E-02
   1 F= -.53993428E+03 E0= -.53992248E+03  d E =-.236030E-01
  in kB      48.28306    43.45049    48.15384     0.00000     0.00000     0.00000
  external pressure =       46.63 kB  Pullay stress =        0.00 kB

N at 5 GPa, as DFT relaxed it:
R-3c; a 8.154, b 8.154, c 11.343, α 90.0, β 90.0, γ 120.0
N 36f 0.125 0.727 0.947
N 12c 0.333 0.667 0.118
N–N contacts of 1.09–1.10 Å.

VASP's OSZICAR for N at 5 GPa, and the stress from its OUTCAR, to which the script adds a correction for the finite basis (the Pulay stress):
       N       E                     dE             d eps       ncg     rms          rms(c)
DAV:   1    -0.143405878321E+03   -0.14341E+03   -0.27703E+00  4679   0.215E+01    0.129E+00
DAV:   2    -0.143396616172E+03    0.92621E-02   -0.83600E-02  5104   0.189E+00    0.691E-01
DAV:   3    -0.143395249835E+03    0.13663E-02   -0.15366E-02  6001   0.909E-01    0.142E-01
DAV:   4    -0.143395299265E+03   -0.49430E-04   -0.37969E-04  5824   0.153E-01    0.528E-02
DAV:   5    -0.143395305958E+03   -0.66931E-05   -0.54937E-05  5134   0.417E-02    0.686E-03
DAV:   6    -0.143395305611E+03    0.34675E-06   -0.19278E-06  2432   0.149E-02
   1 F= -.14339531E+03 E0= -.14339531E+03  d E =-.253158E-12
  in kB      45.75160    45.75160    46.06512     0.00000     0.00000     0.00000
  external pressure =       45.86 kB  Pullay stress =        0.00 kB
